# More states and competing phases in DFT: Au5I4Cl

DFT here is VASP in r²SCAN+rVV10.

AuICl2, as DFT relaxed it:
Pnma; a 7.391, b 8.632, c 7.521, α 90.0, β 90.0, γ 90.0
Au 4b 0.500 0.000 0.000
I 4c 0.308 0.750 0.093
Cl 8d 0.057 0.046 0.205
Au has 4 I/Cl at 2.29–2.68 Å.

The relaxation of AuICl2 on the coarser k-mesh, printed by the script:
step   energy/eV  volume/Å³  force/(eV/Å)  pressure/GPa  cycles
   1  -345.65578    536.118        0.0839        -0.684      19
   2  -345.71006     525.42        0.0866        -0.516      11
   3  -345.77031    517.002         0.079        -0.449      11
   4  -345.81638    509.769        0.0755        -0.404      11
   5  -345.85879    502.863        0.0704        -0.385      11
   6  -345.89646    495.646        0.0594        -0.334      10
   7  -345.92663     487.32        0.0439        -0.246      11
   8  -345.93756    478.121        0.0232         0.044      12
   9  -345.93858    480.557        0.0095        -0.006      11
  10  -345.93866    479.805        0.0083          0.07      11

VASP's OSZICAR for AuICl2, on the final 3×3×3 k-mesh:
       N       E                     dE             d eps       ncg     rms          rms(c)
DAV:   1    -0.346069488205E+03   -0.34607E+03   -0.48675E+00  2368   0.998E+00    0.465E+00
DAV:   2    -0.345991642357E+03    0.77846E-01   -0.45517E-01  2816   0.106E+01    0.683E+00
DAV:   3    -0.345998296000E+03   -0.66536E-02   -0.79474E-02  2696   0.153E+00    0.701E+00
DAV:   4    -0.346000225734E+03   -0.19297E-02   -0.61802E-03  3136   0.119E+00    0.737E+00
DAV:   5    -0.346018215013E+03   -0.17989E-01   -0.83453E-02  2928   0.450E+00    0.233E+00
DAV:   6    -0.346035546672E+03   -0.17332E-01   -0.59796E-02  3184   0.146E+00    0.238E+00
DAV:   7    -0.346028959363E+03    0.65873E-02   -0.15566E-03  2744   0.514E-01    0.226E+00
DAV:   8    -0.346025066162E+03    0.38932E-02   -0.11679E-03  3184   0.302E-01    0.205E+00
DAV:   9    -0.346006349758E+03    0.18716E-01   -0.14893E-02  2968   0.197E+00    0.110E+00
DAV:  10    -0.346002283126E+03    0.40666E-02   -0.14209E-02  3176   0.102E+00    0.695E-01
DAV:  11    -0.346002670593E+03   -0.38747E-03   -0.36262E-04  2672   0.168E-01    0.708E-01
DAV:  12    -0.346002393773E+03    0.27682E-03   -0.27602E-05  2112   0.955E-02    0.692E-01
DAV:  13    -0.346001081256E+03    0.13125E-02   -0.11869E-03  2920   0.492E-01    0.482E-01
DAV:  14    -0.346000674133E+03    0.40712E-03   -0.99762E-04  3160   0.300E-01    0.337E-01
DAV:  15    -0.346000404306E+03    0.26983E-03   -0.55695E-04  3000   0.375E-01    0.170E-01
DAV:  16    -0.346000423062E+03   -0.18755E-04   -0.22407E-04  2504   0.763E-02    0.953E-02
DAV:  17    -0.346000426651E+03   -0.35895E-05   -0.30856E-05  1992   0.933E-02
   1 F= -.34600043E+03 E0= -.34600043E+03  d E =-.859714E-94

AuCl2, as DFT relaxed it:
P-1; a 6.661, b 6.725, c 7.013, α 71.6, β 86.8, γ 84.9
Au 2i 0.484 0.266 0.531
Au 2i 0.764 0.368 0.915
Cl 2i 0.780 0.154 0.705
Cl 2i 0.818 0.663 0.630
Cl 2i 0.741 0.578 0.118
Cl 2i 0.708 0.080 0.188
Au has 2 or 4 Cl at 2.30–2.37 Å.

The relaxation of AuCl2 on the coarser k-mesh, printed by the script:
step   energy/eV  volume/Å³  force/(eV/Å)  pressure/GPa  cycles
   1  -248.44493    322.713        0.0903        -0.967       9
   2  -248.48225    316.292        0.0903        -0.839      11
   3    -248.535    304.078         0.081        -0.435      16
   4  -248.54821    293.272        0.0305         0.289      13
   5  -248.55198    296.834        0.0132         0.028      11

VASP's OSZICAR for AuCl2, on the final 4×4×4 k-mesh:
       N       E                     dE             d eps       ncg     rms          rms(c)
DAV:   1    -0.248591398280E+03   -0.24859E+03   -0.33794E+00  9837   0.146E+01    0.733E+00
DAV:   2    -0.248541446647E+03    0.49952E-01   -0.33706E-01  9400   0.128E+01    0.578E+00
DAV:   3    -0.248549609484E+03   -0.81628E-02   -0.91169E-02 10461   0.219E+00    0.437E+00
DAV:   4    -0.248555706094E+03   -0.60966E-02   -0.48976E-02 10808   0.400E+00    0.167E+00
DAV:   5    -0.248550038040E+03    0.56681E-02   -0.18466E-02 10088   0.281E+00    0.371E-01
DAV:   6    -0.248550458235E+03   -0.42020E-03   -0.53674E-03 10400   0.379E-01    0.626E-02
DAV:   7    -0.248550424577E+03    0.33658E-04   -0.29412E-04 11256   0.252E-01    0.646E-02
DAV:   8    -0.248550436978E+03   -0.12400E-04   -0.85651E-05  8744   0.568E-02    0.218E-02
DAV:   9    -0.248550436951E+03    0.26750E-07   -0.27266E-06  4176   0.325E-02
   1 F= -.24855044E+03 E0= -.24855044E+03  d E =-.321271E-59

I3Cl, as DFT relaxed it:
Pmmn (origin choice 1); a 6.967, b 8.852, c 4.884, α 90.0, β 90.0, γ 90.0
I 4e 0.500 0.255 0.261
I 2b 0.500 0.000 0.911
Cl 2a 0.500 0.500 0.585
I–Cl contacts of 2.68 Å; I–I contacts of 2.83 Å.

The relaxation of I3Cl on the coarser k-mesh, printed by the script:
step   energy/eV  volume/Å³  force/(eV/Å)  pressure/GPa  cycles
   1  -158.49265    333.204        0.0823        -0.515       9
   2   -158.5195    326.575        0.0693        -0.429      10
   3  -158.55828    317.402         0.063         -0.31      10
   4  -158.58516    303.902        0.0156        -0.035      10
   5  -158.58567    301.202        0.0044         0.026       9

VASP's OSZICAR for I3Cl, on the final 5×4×3 k-mesh:
       N       E                     dE             d eps       ncg     rms          rms(c)
DAV:   1    -0.158614917879E+03   -0.15861E+03   -0.16118E+00  1588   0.639E+00    0.346E+00
DAV:   2    -0.158601616020E+03    0.13302E-01   -0.71020E-02  1812   0.125E+00    0.241E+00
DAV:   3    -0.158600632899E+03    0.98312E-03   -0.22225E-02  1780   0.543E-01    0.677E-01
DAV:   4    -0.158600443577E+03    0.18932E-03   -0.18569E-03  1956   0.242E-01    0.156E-01
DAV:   5    -0.158600460007E+03   -0.16430E-04   -0.49472E-04  1868   0.961E-02    0.800E-02
DAV:   6    -0.158600462361E+03   -0.23538E-05   -0.72274E-05  1844   0.358E-02    0.477E-02
DAV:   7    -0.158600468642E+03   -0.62814E-05   -0.15248E-05  1816   0.211E-02    0.147E-02
DAV:   8    -0.158600466596E+03    0.20460E-05   -0.11286E-06   996   0.617E-03
   1 F= -.15860047E+03 E0= -.15860047E+03  d E =-.725541E-12

AuI5, as DFT relaxed it:
C2/c; a 17.103, b 4.412, c 13.175, α 90.0, β 108.0, γ 90.0
Au 4d 0.250 0.250 0.500
I 8f 0.388 0.130 0.457
I 8f 0.179 0.031 0.816
I 4e 0.000 0.005 0.250
Au has 4 I at 2.64–2.66 Å; I–I contacts of 2.92 Å.

The relaxation of AuI5 on the coarser k-mesh, printed by the script:
step   energy/eV  volume/Å³  force/(eV/Å)  pressure/GPa  cycles
   1  -342.47723    513.263        0.0447        -0.542      11
   2  -342.51852    503.042         0.045        -0.488      12
   3  -342.55989    490.691        0.0418        -0.322      12
   4  -342.58608     475.25         0.021        -0.039      12
   5   -342.5867    471.284        0.0146         0.048      11
   6  -342.58697    471.821        0.0114         0.058      14
   7  -342.58763    472.822        0.0036         0.013      13

VASP's OSZICAR for AuI5, on the final 6×3×2 k-mesh:
       N       E                     dE             d eps       ncg     rms          rms(c)
DAV:   1    -0.343022851852E+03   -0.34302E+03   -0.56861E+00  4552   0.221E+01    0.533E+00
DAV:   2    -0.342582571845E+03    0.44028E+00   -0.15194E+00  4680   0.183E+01    0.534E+00
DAV:   3    -0.342609173550E+03   -0.26602E-01   -0.31433E-01  4200   0.227E+00    0.438E+00
DAV:   4    -0.342622811749E+03   -0.13638E-01   -0.68171E-02  4712   0.492E+00    0.117E+00
DAV:   5    -0.342608989090E+03    0.13823E-01   -0.20473E-02  4680   0.264E+00    0.419E-01
DAV:   6    -0.342608435519E+03    0.55357E-03   -0.65685E-03  4632   0.550E-01    0.299E-01
DAV:   7    -0.342608497340E+03   -0.61821E-04   -0.31918E-04  3584   0.819E-02    0.271E-01
DAV:   8    -0.342608502680E+03   -0.53403E-05   -0.10316E-05  2648   0.313E-02    0.270E-01
DAV:   9    -0.342608447514E+03    0.55166E-04   -0.24927E-06  1944   0.347E-02    0.268E-01
DAV:  10    -0.342608421848E+03    0.25666E-04   -0.91139E-06  2456   0.198E-02    0.267E-01
DAV:  11    -0.342608185855E+03    0.23599E-03   -0.20886E-04  4888   0.188E-01    0.438E-01
DAV:  12    -0.342608115732E+03    0.70123E-04   -0.90725E-04  4912   0.313E-01    0.106E+00
DAV:  13    -0.342608158125E+03   -0.42394E-04   -0.12786E-03  4232   0.263E-01    0.225E-01
DAV:  14    -0.342608273272E+03   -0.11515E-03   -0.65687E-04  4072   0.983E-02    0.553E-01
DAV:  15    -0.342608134290E+03    0.13898E-03   -0.10994E-04  4416   0.152E-01    0.289E-01
DAV:  16    -0.342608121577E+03    0.12713E-04   -0.71377E-05  3760   0.383E-02    0.212E-01
DAV:  17    -0.342608093418E+03    0.28159E-04   -0.14005E-05  2840   0.471E-02    0.841E-02
DAV:  18    -0.342608085604E+03    0.78137E-05   -0.38933E-05  2984   0.346E-02    0.772E-02
DAV:  19    -0.342608086651E+03   -0.10467E-05   -0.87530E-06  2160   0.212E-02
   1 F= -.34260809E+03 E0= -.34260809E+03  d E =-.205702E-62

I11Cl5, as DFT relaxed it:
Fmm2; a 13.857, b 17.275, c 9.886, α 90.0, β 90.0, γ 90.0
I 16e 0.254 0.122 0.621
I 8c 0.000 0.123 0.382
I 8b 0.750 0.250 0.799
I 4a 0.000 0.000 0.703
I 8c 0.000 0.128 0.875
Cl 8d 0.256 0.000 0.454
Cl 8c 0.000 0.240 0.535
Cl 4a 0.000 0.000 0.228
I–Cl contacts of 2.54–2.78 Å; I–I contacts of 2.78–2.83 Å.

The relaxation of I11Cl5 on the coarser k-mesh, printed by the script:
step   energy/eV  volume/Å³  force/(eV/Å)  pressure/GPa  cycles
   1  -298.73413    661.281        0.1067         -0.63       9
   2  -298.79345    648.129        0.0942        -0.557      10
   3   -298.8607    632.619        0.0833        -0.457      10
   4  -298.91866    613.921        0.0503        -0.287      10
   5  -298.94495    593.154        0.0107        -0.012      10
   6  -298.94517    591.618        0.0031         0.018      10

VASP's OSZICAR for I11Cl5, on the final 3×3×3 k-mesh:
       N       E                     dE             d eps       ncg     rms          rms(c)
DAV:   1    -0.298986696880E+03   -0.29899E+03   -0.31747E+00  1280   0.715E+00    0.486E+00
DAV:   2    -0.298960974404E+03    0.25722E-01   -0.16764E-01  1456   0.150E+00    0.359E+00
DAV:   3    -0.298956125637E+03    0.48488E-02   -0.52993E-02  1472   0.774E-01    0.818E-01
DAV:   4    -0.298955962705E+03    0.16293E-03   -0.11228E-02  1464   0.393E-01    0.291E-01
DAV:   5    -0.298955901897E+03    0.60808E-04   -0.12491E-03  1512   0.117E-01    0.171E-01
DAV:   6    -0.298955899710E+03    0.21878E-05   -0.23846E-04  1456   0.540E-02    0.816E-02
DAV:   7    -0.298955914376E+03   -0.14666E-04   -0.68556E-05  1528   0.294E-02    0.274E-02
DAV:   8    -0.298955912744E+03    0.16314E-05   -0.10350E-05  1024   0.113E-02
   1 F= -.29895591E+03 E0= -.29895591E+03  d E =-.265858E-12

ICl, as DFT relaxed it:
P21/c; a 11.932, b 4.283, c 11.717, α 90.0, β 116.3, γ 90.0
I 4e 0.707 0.878 0.634
I 4e 0.186 0.872 0.110
Cl 4e 0.533 0.846 0.154
Cl 4e 0.909 0.145 0.617
I–I contacts of 2.90 Å; I–Cl contacts of 2.40–2.75 Å.

The relaxation of ICl on the coarser k-mesh, printed by the script:
step   energy/eV  volume/Å³  force/(eV/Å)  pressure/GPa  cycles
   1  -244.35496     601.36        0.1204        -0.747      11
   2  -244.40326    589.399        0.1188        -0.651      10
   3  -244.48319    566.543        0.0816        -0.381      11
   4  -244.52322    547.048         0.037        -0.079      10
   5  -244.53253    534.048        0.0282         0.111      11
   6  -244.53376    536.818        0.0096         0.051      13

VASP's OSZICAR for ICl, on the final 6×2×2 k-mesh:
       N       E                     dE             d eps       ncg     rms          rms(c)
DAV:   1    -0.244601295635E+03   -0.24460E+03   -0.27825E+00  2696   0.814E+00    0.492E+00
DAV:   2    -0.244556046582E+03    0.45249E-01   -0.57749E-01  2784   0.296E+00    0.415E+00
DAV:   3    -0.244529689047E+03    0.26358E-01   -0.61342E-02  2936   0.140E+00    0.233E+00
DAV:   4    -0.244534806927E+03   -0.51179E-02   -0.73051E-02  2960   0.771E-01    0.392E-01
DAV:   5    -0.244533676520E+03    0.11304E-02   -0.27816E-03  2976   0.190E-01    0.266E-01
DAV:   6    -0.244533533236E+03    0.14328E-03   -0.10607E-03  3016   0.953E-02    0.716E-02
DAV:   7    -0.244533531780E+03    0.14565E-05   -0.10463E-04  3048   0.378E-02    0.249E-02
DAV:   8    -0.244533539012E+03   -0.72319E-05   -0.44500E-05  3000   0.234E-02    0.209E-02
DAV:   9    -0.244533541220E+03   -0.22084E-05   -0.31452E-06  1664   0.655E-03
   1 F= -.24453354E+03 E0= -.24453354E+03  d E =-.104860E-11

Au2I3Cl2, as DFT relaxed it:
P-1; a 6.607, b 6.613, c 6.754, α 100.8, β 107.4, γ 119.8
Au 2i 0.118 0.301 0.419
I 1a 0.000 0.000 0.000
I 2i 0.800 0.392 0.191
Cl 2i 0.399 0.209 0.608
Au has 4 I/Cl at 2.34–2.76 Å.

The relaxation of Au2I3Cl2 on the coarser k-mesh, printed by the script:
step   energy/eV  volume/Å³  force/(eV/Å)  pressure/GPa  cycles
   1  -184.64192    236.411        0.1774        -0.539      20
   2  -184.66168    231.705        0.1818        -0.362      12
   3  -184.69386    225.996        0.1116        -0.128      14
   4  -184.70096    222.154        0.0415         0.003      12
   5  -184.70168    223.154        0.0065         0.014      11

VASP's OSZICAR for Au2I3Cl2, on the final 7×6×7 k-mesh:
       N       E                     dE             d eps       ncg     rms          rms(c)
DAV:   1     0.998727723470E+03    0.99873E+03   -0.37210E+04 34956   0.164E+03
DAV:   2    -0.350593174128E+01   -0.10022E+04   -0.92420E+03 41230   0.681E+02
DAV:   3    -0.199652396086E+03   -0.19615E+03   -0.19045E+03 53000   0.336E+02
DAV:   4    -0.216814294560E+03   -0.17162E+02   -0.16971E+02 48800   0.107E+02
DAV:   5    -0.217995261573E+03   -0.11810E+01   -0.11788E+01 52488   0.284E+01
DAV:   6    -0.218070950876E+03   -0.75689E-01   -0.75660E-01 47144   0.684E+00    0.248E+01
DAV:   7    -0.185461900336E+03    0.32609E+02   -0.18553E+01 50008   0.745E+01    0.128E+01
DAV:   8    -0.184742148793E+03    0.71975E+00   -0.44554E+00 57904   0.261E+01    0.118E+01
DAV:   9    -0.184757914763E+03   -0.15766E-01   -0.71805E-01 47588   0.480E+00    0.104E+01
DAV:  10    -0.184698585319E+03    0.59329E-01   -0.13272E-01 49726   0.437E+00    0.413E+00
DAV:  11    -0.184700358337E+03   -0.17730E-02   -0.79766E-02 50000   0.204E+00    0.888E-01
DAV:  12    -0.184702230777E+03   -0.18724E-02   -0.12222E-02 48084   0.762E-01    0.715E-01
DAV:  13    -0.184702747291E+03   -0.51651E-03   -0.26670E-03 55168   0.570E-01    0.399E-01
DAV:  14    -0.184703724832E+03   -0.97754E-03   -0.22846E-03 49950   0.377E-01    0.179E-01
DAV:  15    -0.184703779398E+03   -0.54566E-04   -0.58439E-04 52248   0.285E-01    0.958E-02
DAV:  16    -0.184703804323E+03   -0.24925E-04   -0.18254E-04 50856   0.152E-01    0.544E-02
DAV:  17    -0.184703814077E+03   -0.97533E-05   -0.51382E-05 44056   0.385E-02    0.288E-02
DAV:  18    -0.184703826234E+03   -0.12157E-04   -0.23688E-05 45096   0.364E-02    0.227E-02
DAV:  19    -0.184703833131E+03   -0.68972E-05   -0.15335E-05 40544   0.344E-02    0.190E-02
DAV:  20    -0.184703837071E+03   -0.39404E-05   -0.85317E-06 30392   0.194E-02    0.136E-02
DAV:  21    -0.184703841975E+03   -0.49031E-05   -0.18141E-05 44400   0.279E-02    0.856E-03
DAV:  22    -0.184703846125E+03   -0.41508E-05   -0.13387E-05 41912   0.196E-02    0.804E-03
DAV:  23    -0.184703849042E+03   -0.29162E-05   -0.10602E-05 37936   0.176E-02    0.821E-03
DAV:  24    -0.184703850885E+03   -0.18434E-05   -0.68543E-06 28592   0.175E-02
   1 F= -.18470385E+03 E0= -.18469320E+03  d E =-.213079E-01  mag=     0.0080

AuI7, as DFT relaxed it:
P-1; a 6.111, b 6.243, c 8.740, α 96.9, β 90.9, γ 99.3
Au 1a 0.000 0.000 0.000
I 1e 0.500 0.500 0.000
I 2i 0.300 0.377 0.441
I 2i 0.179 0.869 0.740
I 2i 0.814 0.255 0.830
Au has 4 I at 2.63–2.67 Å; I–I contacts of 2.78–2.95 Å.

The relaxation of AuI7 on the coarser k-mesh, printed by the script:
step   energy/eV  volume/Å³  force/(eV/Å)  pressure/GPa  cycles
   1  -219.69022    375.337         0.108        -0.494      12
   2  -219.71441    367.869        0.1071        -0.408      10
   3  -219.75052    357.216        0.0891        -0.295      11
   4   -219.7738    349.115        0.0751        -0.207      11
   5  -219.79181    341.473        0.0742        -0.129      11
   6  -219.80669    333.796        0.0851        -0.054      11
   7  -219.81792    327.543        0.0774         0.027      10
   8  -219.82705    322.261        0.1216         0.128      11
   9  -219.83493    318.649        0.1626         0.392      11
  10  -219.83598    321.653        0.3123         0.094      11
  11   -219.8519    325.078        0.1006          0.04      10
  12   -219.8591    328.808        0.1999        -0.004      11
  13   -219.8694    325.699        0.0718        -0.007      10
  14  -219.86945    322.146        0.1155         0.111      12
  15  -219.87523     321.67        0.0806         0.148      10
  16  -219.87945    319.359        0.1202         0.116      11
  17  -219.88406    320.653        0.1461         0.042      11
  18  -219.89201    320.053        0.0841        -0.006      11
  19  -219.89248    326.359        0.1611        -0.288      11
  20  -219.89905    324.309        0.1379        -0.298      11
  21  -219.90188    321.886        0.0759         0.022      10
  22  -219.90676    321.754        0.0905        -0.016      10
  23  -219.90638    324.717        0.1456        -0.149      10
  24  -219.90983    325.477        0.0988        -0.062      10
  25  -219.91121    325.836        0.1307        -0.126      11
  26  -219.91317    325.394        0.0334             0      10
  27  -219.91394    325.023        0.0451        -0.003      10
  28  -219.91459    325.841        0.0302        -0.014      11
  29  -219.91484    326.618        0.0425        -0.036      10
  30  -219.91523    326.552        0.0171         -0.01      14
  31  -219.91529    326.485         0.011        -0.012      13

VASP's OSZICAR for AuI7, on the final 5×4×3 k-mesh:
       N       E                     dE             d eps       ncg     rms          rms(c)
DAV:   1    -0.220080307446E+03   -0.22008E+03   -0.28786E+00  4960   0.162E+01    0.341E+00
DAV:   2    -0.219903161396E+03    0.17715E+00   -0.64655E-01  5168   0.139E+01    0.417E+00
DAV:   3    -0.219914802511E+03   -0.11641E-01   -0.12608E-01  4288   0.134E+00    0.331E+00
DAV:   4    -0.219921107850E+03   -0.63053E-02   -0.34388E-02  5040   0.405E+00    0.795E-01
DAV:   5    -0.219914188665E+03    0.69192E-02   -0.11016E-02  5056   0.230E+00    0.280E-01
DAV:   6    -0.219914045858E+03    0.14281E-03   -0.36194E-03  5224   0.448E-01    0.180E-01
DAV:   7    -0.219914070056E+03   -0.24197E-04   -0.11301E-04  3392   0.465E-02    0.158E-01
DAV:   8    -0.219914039620E+03    0.30436E-04   -0.16788E-05  4456   0.740E-02    0.133E-01
DAV:   9    -0.219913958174E+03    0.81445E-04   -0.23918E-04  5080   0.299E-01    0.491E-02
DAV:  10    -0.219913962567E+03   -0.43933E-05   -0.75559E-05  3400   0.342E-02    0.258E-02
DAV:  11    -0.219913962526E+03    0.41727E-07   -0.13098E-06  2128   0.179E-02
   1 F= -.21991396E+03 E0= -.21991396E+03  d E =-.598820E-27
